# A search for the whole electrode reaction for F1-1: FeCuNiO3

Its self-consistent runs, the preliminary ones and those for corrections included. Energies and band edges depend on the program, functional, cutoff and k-points
| Program | Functional | Cutoff (eV) | Cell | Å³/atom | k-points | Energy (eV) | Pressure (GPa) | Largest force (eV/Å) |
| --- | --- | --- | --- | --- | --- | --- | --- | --- |
| VASP | r2scan+rvv10 (spin) | 500 | Cu2O2 | 10.677 | 42 | −35.73753 |  | 0.0055 |
| VASP | r2scan+rvv10 (spin) | 600 | Cu2O2 | 10.638 | 57 | −35.72753 | −0.049 | 0.0028 |
| VASP | r2scan+rvv10 | 500 | Cu2O2 | 10.638 | 86 | −35.61277 |  | 0.0047 |
| VASP | r2scan+rvv10 (spin) | 500 | Cu2O2 | 10.638 | 86 | −35.73979 |  | 0.0046 |
| VASP | r2scan+rvv10 (spin) | 500 | Cu2O2 | 10.638 | 86 | −35.78829 |  | 0.0045 |
| VASP | r2scan+rvv10 (spin) | 500 | Cu4O4 | 10.638 | 48 | −71.57899 |  | 0.0021 |
| VASP | r2scan+rvv10 (spin) | 500 | Cu4O4 | 10.638 | 48 | −71.57279 |  | 0.0023 |
| VASP | r2scan+rvv10 (spin) | 500 | Cu4O4 | 10.638 | 50 | −71.60525 |  | 0.1669 |
| VASP | r2scan+rvv10 (spin) | 500 | Cu2O2 | 10.638 | 95 | −35.73916 |  | 0.0037 |
| VASP | r2scan+rvv10 (spin) | 500 | Cu8O8 | 10.638 | 24 | −143.19534 |  | 0.0030 |
| VASP | r2scan+rvv10 (spin) | 500 | Cu4O4 | 10.638 | 44 | −71.63954 |  | 0.0031 |
| VASP | r2scan+rvv10 (spin) | 500 | Cu2O2 | 10.638 | 88 | −35.73871 |  | 0.0046 |
| VASP | r2scan+rvv10 (spin) | 600 | Cu4O4 | 10.655 | 21 | −71.61344 | 0.154 | 0.0060 |
| VASP | r2scan+rvv10 | 600 | Cu2O2 | 10.624 | 57 | −35.60777 | −0.078 | 0.0116 |
| VASP | r2scan+rvv10 (spin) | 600 | Cu4O4 | 10.655 | 58 | −71.61342 | −0.013 | 0.0072 |
| VASP | r2scan+rvv10 | 600 | Cu2O2 | 10.624 | 728 | −35.60752 | −0.036 | 0.0120 |
| VASP | r2scan+rvv10 (spin) | 500 | Fe4O6 | 10.229 | 13 | −111.10627 |  | 0.0813 |
| VASP | r2scan+rvv10 (spin) | 600 | Fe4O6 | 10.246 | 13 | −111.38241 | 0.034 | 0.0098 |
| VASP | r2scan+rvv10 (spin) | 600 | Fe4O6 | 10.246 | 32 | −111.38109 | 0.055 | 0.0086 |
| VASP | r2scan+rvv10 | 500 | Fe4O6 | 10.246 | 16 | −105.29648 |  | 0.7255 |
| VASP | r2scan+rvv10 (spin) | 500 | Fe4O6 | 10.246 | 16 | −111.11300 |  | 0.0346 |
| VASP | r2scan+rvv10 (spin) | 500 | Fe4O6 | 10.246 | 16 | −112.62834 |  | 0.1561 |
| VASP | r2scan+rvv10 (spin) | 500 | Fe4O6 | 10.246 | 16 | −112.04522 |  | 0.2170 |
| VASP | r2scan+rvv10 (spin) | 500 | Fe4O6 | 10.246 | 16 | −111.85768 |  | 0.4342 |
| VASP | r2scan+rvv10 (spin) | 500 | Fe8O12 | 10.246 | 20 | −223.94568 |  | 0.2150 |
| VASP | r2scan+rvv10 (spin) | 500 | Fe8O12 | 10.246 | 20 | −224.32247 |  | 0.3780 |
| VASP | r2scan+rvv10 (spin) | 600 | Fe4O6 | 9.866 | 6 | −113.00786 | 0.120 | 0.0028 |
| VASP | r2scan+rvv10 (spin) | 500 | Ni1O1 | 9.161 | 16 | −20.39771 |  | 0.0000 |
| VASP | r2scan+rvv10 (spin) | 600 | Ni1O1 | 9.091 | 16 | −20.42537 | 0.344 | 0.0000 |
| VASP | r2scan+rvv10 (spin) | 600 | Ni1O1 | 9.091 | 104 | −20.42624 | 0.344 | 0.0000 |
| VASP | r2scan+rvv10 | 500 | Ni1O1 | 9.091 | 22 | −19.47187 |  | 0.0000 |
| VASP | r2scan+rvv10 (spin) | 500 | Ni1O1 | 9.091 | 22 | −20.39889 |  | 0.0000 |
| VASP | r2scan+rvv10 (spin) | 500 | Ni2O2 | 9.091 | 32 | −40.75053 |  | 0.0000 |
| VASP | r2scan+rvv10 (spin) | 500 | Ni2O2 | 9.091 | 35 | −41.13368 |  | 0.0000 |
| VASP | r2scan+rvv10 (spin) | 500 | Ni1O1 | 9.091 | 29 | −20.39901 |  | 0.0000 |
| VASP | r2scan+rvv10 (spin) | 500 | Ni4O4 | 9.091 | 21 | −81.77634 |  | 0.0000 |
| VASP | r2scan+rvv10 (spin) | 500 | Ni4O4 | 9.091 | 24 | −81.82635 |  | 0.0528 |
| VASP | r2scan+rvv10 (spin) | 600 | Ni2O2 | 8.925 | 16 | −41.18901 | 0.461 | 0.0000 |
| VASP | r2scan+rvv10 (spin) | 500 | Cu7Li1 | 11.500 | 26 | −77.95691 |  | 0.1118 |
| VASP | r2scan+rvv10 | 600 | Cu7Li1 | 11.353 | 50 | −77.89188 | 0.127 | 0.0096 |
| VASP | r2scan+rvv10 (spin) | 500 | Cu7Li1 | 11.353 | 146 | −77.91965 |  | 0.0197 |
| VASP | r2scan+rvv10 | 500 | Cu7Li1 | 11.353 | 146 | −77.91965 |  | 0.0212 |
| VASP | r2scan+rvv10 | 600 | Cu7Li1 | 11.353 | 272 | −77.86854 | −0.117 | 0.0182 |
| VASP | r2scan+rvv10 (spin) | 500 | Fe1Ni1 | 11.141 | 30 | −27.74174 |  | 0.0000 |
| VASP | r2scan+rvv10 (spin) | 600 | Fe1Ni1 | 10.987 | 90 | −27.83966 | 0.120 | 0.0000 |
| VASP | r2scan+rvv10 | 500 | Fe1Ni1 | 10.987 | 168 | −26.35287 |  | 0.0000 |
| VASP | r2scan+rvv10 (spin) | 500 | Fe1Ni1 | 10.987 | 168 | −27.74136 |  | 0.0000 |
| VASP | r2scan+rvv10 (spin) | 500 | Fe2Ni2 | 10.987 | 100 | −54.21282 |  | 0.0000 |
| VASP | r2scan+rvv10 (spin) | 500 | Fe1Ni1 | 10.987 | 180 | −27.74056 |  | 0.0000 |
| VASP | r2scan+rvv10 (spin) | 500 | Fe2Ni2 | 10.987 | 105 | −54.93056 |  | 0.0000 |
| VASP | r2scan+rvv10 (spin) | 500 | Fe1Ni1 | 10.987 | 189 | −27.74036 |  | 0.0000 |
| VASP | r2scan+rvv10 (spin) | 500 | Fe2Ni2 | 10.987 | 180 | −54.83879 |  | 0.0000 |
| VASP | r2scan+rvv10 (spin) | 500 | Fe2Ni2 | 10.987 | 100 | −54.72239 |  | 0.0000 |
| VASP | r2scan+rvv10 (spin) | 500 | Fe1Ni1 | 10.987 | 195 | −27.74266 |  | 0.0000 |
| VASP | r2scan+rvv10 (spin) | 500 | Fe2Ni2 | 10.987 | 185 | −54.53595 |  | 0.0000 |
| VASP | r2scan+rvv10 (spin) | 500 | Fe1Ni1 | 10.987 | 205 | −27.74255 |  | 0.0000 |
| VASP | r2scan+rvv10 (spin) | 600 | Fe1Ni1 | 10.987 | 432 | −27.83192 | 0.425 | 0.0000 |
| VASP | r2scan+rvv10 (spin) | 500 | Li2O1 | 7.961 | 16 | −19.90133 |  | 0.0000 |
| VASP | r2scan+rvv10 | 600 | Li2O1 | 7.968 | 10 | −19.90801 | 0.002 | 0.0000 |
| VASP | r2scan+rvv10 | 600 | Li2O1 | 7.968 | 35 | −19.90823 | 0.003 | 0.0000 |
| VASP | r2scan+rvv10 (spin) | 500 | Li3Cu13 | 11.547 | 12 | −148.78342 |  | 0.0951 |
| VASP | r2scan+rvv10 | 600 | Li3Cu13 | 11.429 | 12 | −149.18695 | 0.005 | 0.0124 |
| VASP | r2scan+rvv10 (spin) | 500 | Li3Cu13 | 11.429 | 36 | −149.23743 |  | 0.1001 |
| VASP | r2scan+rvv10 | 500 | Li3Cu13 | 11.429 | 36 | −149.23744 |  | 0.1010 |
| VASP | r2scan+rvv10 | 600 | Li3Cu13 | 11.429 | 55 | −149.15901 | −0.301 | 0.0648 |
| VASP | r2scan+rvv10 (spin) | 500 | Fe8Ni1 | 11.625 | 15 | −134.06046 |  | 0.2262 |
| VASP | r2scan+rvv10 (spin) | 600 | Fe8Ni1 | 11.314 | 15 | −134.66586 | −0.187 | 0.0017 |
| VASP | r2scan+rvv10 | 500 | Fe8Ni1 | 11.314 | 48 | −124.21029 |  | 0.2858 |
| VASP | r2scan+rvv10 (spin) | 500 | Fe8Ni1 | 11.314 | 48 | −134.19107 |  | 0.1439 |
| VASP | r2scan+rvv10 (spin) | 500 | Fe8Ni1 | 11.314 | 48 | −131.32567 |  | 0.8803 |
| VASP | r2scan+rvv10 (spin) | 500 | Fe8Ni1 | 11.314 | 48 | −134.19107 |  | 0.1433 |
| VASP | r2scan+rvv10 (spin) | 500 | Fe8Ni1 | 11.314 | 104 | −131.21030 |  | 0.7960 |
| VASP | r2scan+rvv10 (spin) | 500 | Fe8Ni1 | 11.314 | 48 | −131.32567 |  | 0.8804 |
| VASP | r2scan+rvv10 (spin) | 500 | Fe16Ni2 | 11.314 | 34 | −263.83686 |  | 0.5930 |
| VASP | r2scan+rvv10 (spin) | 500 | Fe8Ni1 | 11.314 | 49 | −134.16825 |  | 0.1531 |
| VASP | r2scan+rvv10 (spin) | 500 | Fe16Ni2 | 11.314 | 34 | −263.83662 |  | 0.5955 |
| VASP | r2scan+rvv10 (spin) | 500 | Fe16Ni2 | 11.314 | 34 | −257.30094 |  | 0.3956 |
| VASP | r2scan+rvv10 (spin) | 600 | Fe8Ni1 | 11.314 | 78 | −134.72315 | 2.315 | 0.1279 |
| VASP | r2scan+rvv10 (spin) | 600 | Fe8Ni1 | 11.440 | 78 | −134.73350 | 0.096 | 0.0110 |
| VASP | r2scan+rvv10 (spin) | 500 | Fe1Ni3 | 10.813 | 10 | −52.76735 |  | 0.0000 |
| VASP | r2scan+rvv10 (spin) | 600 | Fe1Ni3 | 10.695 | 19 | −52.90986 | 0.024 | 0.0000 |
| VASP | r2scan+rvv10 | 500 | Fe1Ni3 | 10.695 | 35 | −50.69726 |  | 0.0000 |
| VASP | r2scan+rvv10 (spin) | 500 | Fe1Ni3 | 10.695 | 35 | −52.76641 |  | 0.0000 |
| VASP | r2scan+rvv10 (spin) | 500 | Fe2Ni6 | 10.695 | 20 | −104.38505 |  | 0.0000 |
| VASP | r2scan+rvv10 (spin) | 500 | Fe1Ni3 | 10.695 | 40 | −52.76762 |  | 0.0000 |
| VASP | r2scan+rvv10 (spin) | 500 | Fe2Ni6 | 10.695 | 56 | −104.63526 |  | 0.0000 |
| VASP | r2scan+rvv10 (spin) | 500 | Fe1Ni3 | 10.695 | 44 | −52.76499 |  | 0.0000 |
| VASP | r2scan+rvv10 (spin) | 500 | Fe2Ni6 | 10.695 | 58 | −104.51468 |  | 0.0000 |
| VASP | r2scan+rvv10 (spin) | 600 | Fe1Ni3 | 10.695 | 110 | −52.90648 | 0.430 | 0.0000 |
| VASP | r2scan+rvv10 (spin) | 500 | Li16O8 | 7.962 | 12 | −159.20865 |  | 0.0279 |
| VASP | r2scan+rvv10 | 600 | Li16O8 | 7.965 | 8 | −159.26018 | −0.021 | 0.0316 |
| VASP | r2scan+rvv10 | 600 | Li16O8 | 7.965 | 27 | −159.26097 | −0.023 | 0.0314 |
| VASP | r2scan+rvv10 (spin) | 500 | Cu2O2 | 10.639 | 27 | −35.74220 |  | 0.0000 |
| VASP | r2scan+rvv10 (spin) | 600 | Cu2O2 | 10.641 | 42 | −35.72756 | 0.002 | 0.0000 |
| VASP | r2scan+rvv10 | 500 | Cu2O2 | 10.641 | 62 | −35.61375 |  | 0.0000 |
| VASP | r2scan+rvv10 (spin) | 500 | Cu2O2 | 10.641 | 62 | −35.74087 |  | 0.0000 |
| VASP | r2scan+rvv10 (spin) | 500 | Cu2O2 | 10.641 | 62 | −35.78934 |  | 0.0000 |
| VASP | r2scan+rvv10 (spin) | 500 | Cu4O4 | 10.641 | 36 | −71.57478 |  | 0.0000 |
| VASP | r2scan+rvv10 (spin) | 500 | Cu4O4 | 10.641 | 48 | −71.60812 |  | 0.1668 |
| VASP | r2scan+rvv10 (spin) | 500 | Cu2O2 | 10.641 | 80 | −35.74063 |  | 0.0000 |
| VASP | r2scan+rvv10 (spin) | 500 | Cu4O4 | 10.641 | 32 | −71.64009 |  | 0.0002 |
| VASP | r2scan+rvv10 (spin) | 500 | Cu2O2 | 10.641 | 64 | −35.73967 |  | 0.0000 |
| VASP | r2scan+rvv10 (spin) | 500 | Cu8O8 | 10.641 | 18 | −143.19284 |  | 0.0000 |
| VASP | r2scan+rvv10 (spin) | 600 | Cu4O4 | 10.660 | 17 | −71.61243 | −0.337 | 0.0032 |
| VASP | r2scan+rvv10 | 600 | Cu2O2 | 10.621 | 42 | −35.60785 | −0.045 | 0.0000 |
| VASP | r2scan+rvv10 | 600 | Cu2O2 | 10.621 | 392 | −35.60747 | −0.023 | 0.0000 |
| VASP | r2scan+rvv10 (spin) | 500 | Cu1 | 11.454 | 20 | −10.59247 |  | 0.0000 |
| VASP | r2scan+rvv10 | 600 | Cu1 | 11.268 | 72 | −10.54406 | −0.087 | 0.0000 |
| VASP | r2scan+rvv10 (spin) | 500 | Cu1 | 11.268 | 120 | −10.55269 |  | 0.0000 |
| VASP | r2scan+rvv10 | 500 | Cu1 | 11.268 | 120 | −10.55269 |  | 0.0000 |
| VASP | r2scan+rvv10 | 600 | Cu1 | 11.268 | 286 | −10.54507 | 0.047 | 0.0000 |

Further known sources of error: the choice of spin order or orbital filling.
